# A comparison of methods: MgAlAt5

The nominal charges in MgAlAt5 are Mg +2, Al +3 and At -1.

VASP's OUTCAR for polymorph F1, relaxed in r2SCAN+D3(BJ)
  FREE ENERGIE OF THE ION-ELECTRON SYSTEM (eV)
  ---------------------------------------------------
  free  energy   TOTEN  =     -1263.13407983 eV
  energy  without entropy=    -1263.13407983  energy(sigma->0) =    -1263.13407983
 Edisp (eV)   -3.80345
  in kB      -0.11405    -0.15787    -0.18419    -0.10631     0.04304    -0.07234
  external pressure =       -0.15 kB  Pullay stress =        0.00 kB
 VOLUME and BASIS-vectors are now :
 -----------------------------------------------------------------------------
  energy-cutoff  :      600.00
  volume of cell :     1190.74
      direct lattice vectors                 reciprocal lattice vectors
     7.651124171  0.000000000  0.000000000     0.130699748 -0.000242549  0.000028163
     0.020899182 11.261729750 -0.000000000     0.000000000  0.088796306 -0.035105658
     0.007161246  5.463490607 13.819361569     0.000000000  0.000000000  0.072362243
  length of vectors
     7.651124171 11.261749142 14.860166051     0.130699976  0.095483984  0.072362243

VASP's OUTCAR for polymorph F1, relaxed in r2SCAN+D4
  FREE ENERGIE OF THE ION-ELECTRON SYSTEM (eV)
  ---------------------------------------------------
  free  energy   TOTEN  =     -1262.21974228 eV
  energy  without entropy=    -1262.21974228  energy(sigma->0) =    -1262.21974228
  Edisp (eV):   -2.78520
  in kB      -0.68415    -0.87879    -0.80090    -0.00853    -0.00479    -0.13023
  external pressure =       -0.79 kB  Pullay stress =        0.00 kB
 VOLUME and BASIS-vectors are now :
 -----------------------------------------------------------------------------
  energy-cutoff  :      600.00
  volume of cell :     1224.13
      direct lattice vectors                 reciprocal lattice vectors
     7.767172496 -0.000415803 -0.007906959     0.128746599 -0.000060720 -0.000370344
     0.005372823 11.351393608  0.006677365    -0.000030737  0.088115412 -0.034827507
     0.042535646  5.488910450 13.887192638     0.000073319 -0.000042403  0.072025330
  length of vectors
     7.767176532 11.351396844 14.932651023     0.128747146  0.094748520  0.072025379

VASP's OUTCAR for polymorph F1, relaxed in r2SCAN+rVV10
  FREE ENERGIE OF THE ION-ELECTRON SYSTEM (eV)
  ---------------------------------------------------
  free  energy   TOTEN  =     -1246.14764806 eV
  energy  without entropy=    -1246.14764806  energy(sigma->0) =    -1246.14764806
  in kB      -0.79053    -0.79855    -0.85573     0.10831     0.06817    -0.07108
  external pressure =       -0.81 kB  Pullay stress =        0.00 kB
 VOLUME and BASIS-vectors are now :
 -----------------------------------------------------------------------------
  energy-cutoff  :      600.00
  volume of cell :     1190.74
      direct lattice vectors                 reciprocal lattice vectors
     7.651120955 -0.004757750  0.005088094     0.130699827  0.000161355  0.000114333
    -0.013872986 11.261688095 -0.034418743     0.000032118  0.088903137  0.034834208
    -0.005410560 -5.421244056 13.835990453    -0.000047984  0.000221098  0.072361886
  length of vectors
     7.651124126 11.261749236 14.860166493     0.130699977  0.095483982  0.072362240

VASP's OUTCAR for polymorph S10, relaxed in r2SCAN+D3(BJ)
  FREE ENERGIE OF THE ION-ELECTRON SYSTEM (eV)
  ---------------------------------------------------
  free  energy   TOTEN  =     -1262.97768526 eV
  energy  without entropy=    -1262.97768526  energy(sigma->0) =    -1262.97768526
 Edisp (eV)   -3.70044
  in kB      -1.14295    -0.24904    -0.80886    -0.08206     0.27308     0.23738
  external pressure =       -0.73 kB  Pullay stress =        0.00 kB
 VOLUME and BASIS-vectors are now :
 -----------------------------------------------------------------------------
  energy-cutoff  :      600.00
  volume of cell :     1221.04
      direct lattice vectors                 reciprocal lattice vectors
     8.650871861 -0.003272299 -0.004329361     0.115595080 -0.000251972 -0.000220255
     0.023760844 10.899536393  0.001170024     0.000018123  0.091750539 -0.033135993
     0.034870350  4.677020779 12.950262540     0.000038643 -0.000008374  0.077221432
  length of vectors
     8.650873563 10.899562355 13.768988313     0.115595564  0.097550786  0.077221442

VASP's OUTCAR for polymorph S10, relaxed in r2SCAN+D4
  FREE ENERGIE OF THE ION-ELECTRON SYSTEM (eV)
  ---------------------------------------------------
  free  energy   TOTEN  =     -1262.07578127 eV
  energy  without entropy=    -1262.07578127  energy(sigma->0) =    -1262.07578127
  Edisp (eV):   -2.75376
  in kB      -1.16364    -0.32099     0.22399    -0.05418     0.21952     0.21951
  external pressure =       -0.42 kB  Pullay stress =        0.00 kB
 VOLUME and BASIS-vectors are now :
 -----------------------------------------------------------------------------
  energy-cutoff  :      600.00
  volume of cell :     1237.89
      direct lattice vectors                 reciprocal lattice vectors
     8.715478824  0.001176717  0.004827865     0.114738601 -0.000422982 -0.000279427
     0.040333989 10.938251553  0.004237205     0.000005975  0.091435079 -0.033072433
     0.048944279  4.697396936 12.986862816    -0.000042656 -0.000029675  0.077011785
  length of vectors
     8.715480241 10.938326738 13.810377958     0.114739721  0.097232502  0.077011802

VASP's OUTCAR for polymorph S10, relaxed in r2SCAN+rVV10
  FREE ENERGIE OF THE ION-ELECTRON SYSTEM (eV)
  ---------------------------------------------------
  free  energy   TOTEN  =     -1245.97209238 eV
  energy  without entropy=    -1245.97209238  energy(sigma->0) =    -1245.97209238
  in kB      -2.08826    -0.59302    -0.80141     0.10770     0.08964     0.03850
  external pressure =       -1.16 kB  Pullay stress =        0.00 kB
 VOLUME and BASIS-vectors are now :
 -----------------------------------------------------------------------------
  energy-cutoff  :      600.00
  volume of cell :     1211.47
      direct lattice vectors                 reciprocal lattice vectors
     8.661855016 -0.000166728 -0.018867031     0.115447375 -0.000131727 -0.000612203
     0.012816731 10.859721289  0.080266392    -0.000069364  0.092324881 -0.032661025
     0.073686303  4.568053663 12.912635084     0.000169115 -0.000574094  0.077645657
  length of vectors
     8.661875565 10.860025481 13.697032115     0.115449074  0.097931767  0.077647963

VASP's OUTCAR for polymorph S1, relaxed in r2SCAN+D3(BJ)
  FREE ENERGIE OF THE ION-ELECTRON SYSTEM (eV)
  ---------------------------------------------------
  free  energy   TOTEN  =     -1263.22019031 eV
  energy  without entropy=    -1263.22019031  energy(sigma->0) =    -1263.22019031
 Edisp (eV)   -3.91434
  in kB      -1.01478    -2.20217    -0.43698    -0.06183    -0.05107     0.06283
  external pressure =       -1.22 kB  Pullay stress =        0.00 kB
 VOLUME and BASIS-vectors are now :
 -----------------------------------------------------------------------------
  energy-cutoff  :      600.00
  volume of cell :     1159.95
      direct lattice vectors                 reciprocal lattice vectors
     7.406960335  0.000609615 -0.012141234     0.135025420  0.000006598  0.010537445
    -0.000561756  8.728628241  0.001732441     0.000013644  0.114562746  0.014075983
    -1.400185491 -2.204457121 17.943170792     0.000091364 -0.000011057  0.055737281
  length of vectors
     7.406970311  8.728628431 18.132223489     0.135435970  0.115424245  0.055737357

VASP's OUTCAR for polymorph S1, relaxed in r2SCAN+D4
  FREE ENERGIE OF THE ION-ELECTRON SYSTEM (eV)
  ---------------------------------------------------
  free  energy   TOTEN  =     -1262.24240288 eV
  energy  without entropy=    -1262.24240288  energy(sigma->0) =    -1262.24240288
  Edisp (eV):   -2.88072
  in kB      -1.50809    -2.68034    -0.43353    -0.02700     0.05670     0.03777
  external pressure =       -1.54 kB  Pullay stress =        0.00 kB
 VOLUME and BASIS-vectors are now :
 -----------------------------------------------------------------------------
  energy-cutoff  :      600.00
  volume of cell :     1181.36
      direct lattice vectors                 reciprocal lattice vectors
     7.437431232  0.002404786 -0.029119435     0.134497158 -0.000029110  0.010758909
     0.001548163  8.783322346  0.004410790     0.000017730  0.113845136  0.013930178
    -1.447462272 -2.213127113 18.088743522     0.000216511 -0.000027807  0.055296923
  length of vectors
     7.437488626  8.783323590 18.281020783     0.134926797  0.114694225  0.055297353

VASP's OUTCAR for polymorph S1, relaxed in r2SCAN+rVV10
  FREE ENERGIE OF THE ION-ELECTRON SYSTEM (eV)
  ---------------------------------------------------
  free  energy   TOTEN  =     -1246.26851623 eV
  energy  without entropy=    -1246.26851623  energy(sigma->0) =    -1246.26851623
  in kB      -0.95991    -2.33791    -0.69965     0.05635    -0.04505     0.16245
  external pressure =       -1.33 kB  Pullay stress =        0.00 kB
 VOLUME and BASIS-vectors are now :
 -----------------------------------------------------------------------------
  energy-cutoff  :      600.00
  volume of cell :     1154.29
      direct lattice vectors                 reciprocal lattice vectors
     7.396536034 -0.000820246  0.010302305     0.135212557  0.000005642 -0.010147926
    -0.000313400  8.715075074  0.000669943     0.000032388  0.114744791 -0.014117148
     1.343984706  2.202941533 17.908688033    -0.000077785 -0.000004296  0.055845185
  length of vectors
     7.396543254  8.715075105 18.093655057     0.135592832  0.115609956  0.055845240

VASP's OUTCAR for polymorph S8, relaxed in r2SCAN+D3(BJ)
  FREE ENERGIE OF THE ION-ELECTRON SYSTEM (eV)
  ---------------------------------------------------
  free  energy   TOTEN  =     -1262.96758048 eV
  energy  without entropy=    -1262.96758048  energy(sigma->0) =    -1262.96758048
 Edisp (eV)   -3.73563
  in kB      -1.30198    -0.01457     0.64698    -0.03718     0.17904     0.08425
  external pressure =       -0.22 kB  Pullay stress =        0.00 kB
 VOLUME and BASIS-vectors are now :
 -----------------------------------------------------------------------------
  energy-cutoff  :      600.00
  volume of cell :     1209.02
      direct lattice vectors                 reciprocal lattice vectors
     8.667060000  0.000000000 -0.000000000     0.115379379 -0.000444377  0.000011696
     0.041786000 10.849441000  0.000000000    -0.000000000  0.092170647 -0.030205671
     0.014925000  4.213577000 12.857457000     0.000000000 -0.000000000  0.077775877
  length of vectors
     8.667060000 10.849521468 13.530286560     0.115380235  0.096993870  0.077775877

VASP's OUTCAR for polymorph S8, relaxed in r2SCAN+D4
  FREE ENERGIE OF THE ION-ELECTRON SYSTEM (eV)
  ---------------------------------------------------
  free  energy   TOTEN  =     -1262.07492334 eV
  energy  without entropy=    -1262.07492334  energy(sigma->0) =    -1262.07492334
  Edisp (eV):   -2.73720
  in kB      -1.75480    -1.04751    -1.20285     0.06553     0.05697     0.07072
  external pressure =       -1.34 kB  Pullay stress =        0.00 kB
 VOLUME and BASIS-vectors are now :
 -----------------------------------------------------------------------------
  energy-cutoff  :      600.00
  volume of cell :     1244.65
      direct lattice vectors                 reciprocal lattice vectors
     8.731916365  0.004495757 -0.002655730     0.114522262  0.000471104  0.000351887
    -0.045066689 10.959269990 -0.005165937    -0.000037850  0.091260959  0.030042348
    -0.022354590 -4.282269206 13.008408979     0.000023365  0.000036338  0.076885354
  length of vectors
     8.731917927 10.959363869 13.695146346     0.114523772  0.096078649  0.076885366

VASP's OUTCAR for polymorph S8, relaxed in r2SCAN+rVV10
  FREE ENERGIE OF THE ION-ELECTRON SYSTEM (eV)
  ---------------------------------------------------
  free  energy   TOTEN  =     -1245.96628380 eV
  energy  without entropy=    -1245.96628380  energy(sigma->0) =    -1245.96628380
  in kB      -1.76001    -0.44647    -0.02508     0.04250    -0.09406     0.08328
  external pressure =       -0.74 kB  Pullay stress =        0.00 kB
 VOLUME and BASIS-vectors are now :
 -----------------------------------------------------------------------------
  energy-cutoff  :      600.00
  volume of cell :     1209.02
      direct lattice vectors                 reciprocal lattice vectors
     8.667045012 -0.012930450  0.009766540     0.115379827  0.000272290  0.000140172
    -0.025558132 10.849425739 -0.037784822     0.000103990  0.092275101  0.029884866
    -0.005799722 -4.168824651 12.872044300    -0.000087238  0.000270659  0.077775356
  length of vectors
     8.667060161 10.849521638 13.530286659     0.115380233  0.096993867  0.077775876

VASP's OUTCAR for polymorph S3, relaxed in r2SCAN+D3(BJ)
  FREE ENERGIE OF THE ION-ELECTRON SYSTEM (eV)
  ---------------------------------------------------
  free  energy   TOTEN  =     -1263.22636783 eV
  energy  without entropy=    -1263.22636783  energy(sigma->0) =    -1263.22636783
 Edisp (eV)   -3.93222
  in kB       0.02463    -1.33211     0.15336    -0.01685    -0.05936     0.01635
  external pressure =       -0.38 kB  Pullay stress =        0.00 kB
 VOLUME and BASIS-vectors are now :
 -----------------------------------------------------------------------------
  energy-cutoff  :      600.00
  volume of cell :     1154.74
      direct lattice vectors                 reciprocal lattice vectors
     7.391170336  0.000015684  0.001037598     0.135300395 -0.000001630 -0.027244250
     0.000354753  8.718277347  0.001240281     0.000001732  0.114703561 -0.014074790
     3.608615979  2.198953077 17.920977340    -0.000007834 -0.000007938  0.055803080
  length of vectors
     7.391170408  8.718277442 18.412466775     0.138016108  0.115563864  0.055803081

VASP's OUTCAR for polymorph S3, relaxed in r2SCAN+D4
  FREE ENERGIE OF THE ION-ELECTRON SYSTEM (eV)
  ---------------------------------------------------
  free  energy   TOTEN  =     -1262.25197361 eV
  energy  without entropy=    -1262.25197361  energy(sigma->0) =    -1262.25197361
  Edisp (eV):   -2.90032
  in kB      -0.43692    -1.60061     0.11003     0.01951    -0.00370     0.03195
  external pressure =       -0.64 kB  Pullay stress =        0.00 kB
 VOLUME and BASIS-vectors are now :
 -----------------------------------------------------------------------------
  energy-cutoff  :      600.00
  volume of cell :     1173.12
      direct lattice vectors                 reciprocal lattice vectors
     7.420818522 -0.000664032 -0.003606852     0.134742914  0.000008650 -0.026974362
    -0.000445873  8.761484417  0.000582260     0.000003423  0.114136839 -0.013970206
     3.611620445  2.208155118 18.041552584     0.000026938 -0.000003682  0.055422660
  length of vectors
     7.420819428  8.761484448 18.531523707     0.137416408  0.114988628  0.055422667

VASP's OUTCAR for polymorph S3, relaxed in r2SCAN+rVV10
  FREE ENERGIE OF THE ION-ELECTRON SYSTEM (eV)
  ---------------------------------------------------
  free  energy   TOTEN  =     -1246.27336628 eV
  energy  without entropy=    -1246.27336628  energy(sigma->0) =    -1246.27336628
  in kB      -1.08432    -2.49803    -0.81644     0.02248     0.01121     0.04312
  external pressure =       -1.47 kB  Pullay stress =        0.00 kB
 VOLUME and BASIS-vectors are now :
 -----------------------------------------------------------------------------
  energy-cutoff  :      600.00
  volume of cell :     1156.27
      direct lattice vectors                 reciprocal lattice vectors
     7.394175085  0.004673208 -0.021066778     0.135321843  0.000082779  0.028185768
    -0.005843495  8.724184487  0.002432939    -0.000032306  0.114619944  0.014087124
    -3.734153566 -2.205243449 17.934409207     0.000158961 -0.000015452  0.055789934
  length of vectors
     7.394206573  8.724186783 18.451288169     0.138226066  0.115482378  0.055790163

VASP's OUTCAR for polymorph S5, relaxed in r2SCAN+D3(BJ)
  FREE ENERGIE OF THE ION-ELECTRON SYSTEM (eV)
  ---------------------------------------------------
  free  energy   TOTEN  =     -1263.22823701 eV
  energy  without entropy=    -1263.22823701  energy(sigma->0) =    -1263.22823701
 Edisp (eV)   -3.93785
  in kB      -0.33113    -2.09700    -0.59515    -0.05640    -0.07953    -0.08516
  external pressure =       -1.01 kB  Pullay stress =        0.00 kB
 VOLUME and BASIS-vectors are now :
 -----------------------------------------------------------------------------
  energy-cutoff  :      600.00
  volume of cell :     1153.23
      direct lattice vectors                 reciprocal lattice vectors
     7.385715642 -0.000000000 -0.000000000     0.135396494 -0.000050117 -0.009705120
     0.003231941  8.731460681 -0.000000000     0.000000000  0.114528375 -0.014164790
     1.282643278  2.211730151 17.882782370     0.000000000  0.000000000  0.055919710
  length of vectors
     7.385715642  8.731461280 18.064629234     0.135743885  0.115400996  0.055919710

VASP's OUTCAR for polymorph S5, relaxed in r2SCAN+D4
  FREE ENERGIE OF THE ION-ELECTRON SYSTEM (eV)
  ---------------------------------------------------
  free  energy   TOTEN  =     -1262.25388599 eV
  energy  without entropy=    -1262.25388599  energy(sigma->0) =    -1262.25388599
  Edisp (eV):   -2.91009
  in kB      -0.09864    -1.19257     0.72226     0.12895     0.08760     0.04655
  external pressure =       -0.19 kB  Pullay stress =        0.00 kB
 VOLUME and BASIS-vectors are now :
 -----------------------------------------------------------------------------
  energy-cutoff  :      600.00
  volume of cell :     1169.14
      direct lattice vectors                 reciprocal lattice vectors
     7.420431347 -0.003464614 -0.002634837     0.134759652  0.000014410 -0.009602296
    -0.000848766  8.760579660  0.001234805     0.000048290  0.114149690 -0.014100531
     1.281255038  2.221036208 17.984604472     0.000019740 -0.000007835  0.055602675
  length of vectors
     7.420432623  8.760579788 18.166469506     0.135101326  0.115017299  0.055602679

VASP's OUTCAR for polymorph S5, relaxed in r2SCAN+rVV10
  FREE ENERGIE OF THE ION-ELECTRON SYSTEM (eV)
  ---------------------------------------------------
  free  energy   TOTEN  =     -1246.27895320 eV
  energy  without entropy=    -1246.27895320  energy(sigma->0) =    -1246.27895320
  in kB      -0.77879    -2.44508    -0.79276    -0.05354    -0.08124    -0.01439
  external pressure =       -1.34 kB  Pullay stress =        0.00 kB
 VOLUME and BASIS-vectors are now :
 -----------------------------------------------------------------------------
  energy-cutoff  :      600.00
  volume of cell :     1153.23
      direct lattice vectors                 reciprocal lattice vectors
     7.385701467 -0.000899586  0.014679260     0.135415500 -0.000064427 -0.009436014
     0.004292261  8.731460369  0.001981134     0.000042051  0.114531566 -0.014138861
     1.247367223  2.207534124 17.885796317    -0.000111143 -0.000012633  0.055919597
  length of vectors
     7.385716109  8.731461648 18.064629578     0.135743877  0.115400991  0.055919709

VASP's OUTCAR for polymorph S4, relaxed in r2SCAN+D3(BJ)
  FREE ENERGIE OF THE ION-ELECTRON SYSTEM (eV)
  ---------------------------------------------------
  free  energy   TOTEN  =     -1263.22394034 eV
  energy  without entropy=    -1263.22394034  energy(sigma->0) =    -1263.22394034
 Edisp (eV)   -3.90902
  in kB      -0.90869    -2.05044    -0.35897    -0.04654    -0.11750     0.04284
  external pressure =       -1.11 kB  Pullay stress =        0.00 kB
 VOLUME and BASIS-vectors are now :
 -----------------------------------------------------------------------------
  energy-cutoff  :      600.00
  volume of cell :     1161.25
      direct lattice vectors                 reciprocal lattice vectors
     7.406424201 -0.006319799 -0.004937588     0.134999941 -0.000107835 -0.026831896
     0.008226492  8.726892397  0.006317543     0.000088482  0.114598346 -0.013955566
     3.572456756  2.185033868 17.965403097     0.000037072 -0.000040328  0.055660075
  length of vectors
     7.406428543  8.726898561 18.447019508     0.137640643  0.115444994  0.055660102

VASP's OUTCAR for polymorph S4, relaxed in r2SCAN+D4
  FREE ENERGIE OF THE ION-ELECTRON SYSTEM (eV)
  ---------------------------------------------------
  free  energy   TOTEN  =     -1262.24688252 eV
  energy  without entropy=    -1262.24688252  energy(sigma->0) =    -1262.24688252
  Edisp (eV):   -2.88024
  in kB      -1.20597    -2.57692    -0.47457    -0.04904     0.05668     0.04799
  external pressure =       -1.42 kB  Pullay stress =        0.00 kB
 VOLUME and BASIS-vectors are now :
 -----------------------------------------------------------------------------
  energy-cutoff  :      600.00
  volume of cell :     1181.49
      direct lattice vectors                 reciprocal lattice vectors
     7.430468312 -0.004986142 -0.012406751     0.134536641 -0.000146455 -0.026519348
     0.009848144  8.791568322  0.001408906     0.000053289  0.113747500 -0.013798898
     3.566368339  2.191719145 18.080618895     0.000092314 -0.000008964  0.055290719
  length of vectors
     7.430480342  8.791573951 18.558862992     0.137125509  0.114581439  0.055290797

VASP's OUTCAR for polymorph S4, relaxed in r2SCAN+rVV10
  FREE ENERGIE OF THE ION-ELECTRON SYSTEM (eV)
  ---------------------------------------------------
  free  energy   TOTEN  =     -1246.27364622 eV
  energy  without entropy=    -1246.27364622  energy(sigma->0) =    -1246.27364622
  in kB      -1.27037    -2.53016    -1.25156    -0.07366    -0.06217    -0.04453
  external pressure =       -1.68 kB  Pullay stress =        0.00 kB
 VOLUME and BASIS-vectors are now :
 -----------------------------------------------------------------------------
  energy-cutoff  :      600.00
  volume of cell :     1154.85
      direct lattice vectors                 reciprocal lattice vectors
     7.393253733  0.009350506  0.017801390     0.135192842 -0.000082846  0.027289399
     0.004620135  8.707814876  0.003547240    -0.000178800  0.114833789  0.013940317
    -3.620349403 -2.182107177 17.928740197    -0.000134197 -0.000022638  0.055746514
  length of vectors
     7.393281077  8.707816824 18.420321566     0.137919624  0.115676979  0.055746680

VASP's OUTCAR for polymorph F2, relaxed in r2SCAN+D3(BJ)
  FREE ENERGIE OF THE ION-ELECTRON SYSTEM (eV)
  ---------------------------------------------------
  free  energy   TOTEN  =     -1263.06631717 eV
  energy  without entropy=    -1263.06631717  energy(sigma->0) =    -1263.06631717
 Edisp (eV)   -3.74212
  in kB      -0.98111    -0.53352    -1.27528    -0.08080     0.08310    -0.05879
  external pressure =       -0.93 kB  Pullay stress =        0.00 kB
 VOLUME and BASIS-vectors are now :
 -----------------------------------------------------------------------------
  energy-cutoff  :      600.00
  volume of cell :     1206.14
      direct lattice vectors                 reciprocal lattice vectors
     7.729550375 -0.000000000 -0.000000000     0.129373631 -0.000003231 -0.000093397
     0.000272316 10.903768756  0.000000000     0.000000000  0.091711409 -0.028471262
     0.010442248  4.442745086 14.310936043     0.000000000 -0.000000000  0.069876631
  length of vectors
     7.729550375 10.903768759 14.984691634     0.129373665  0.096029138  0.069876631

VASP's OUTCAR for polymorph F2, relaxed in r2SCAN+D4
  FREE ENERGIE OF THE ION-ELECTRON SYSTEM (eV)
  ---------------------------------------------------
  free  energy   TOTEN  =     -1262.15126170 eV
  energy  without entropy=    -1262.15126170  energy(sigma->0) =    -1262.15126170
  Edisp (eV):   -2.76219
  in kB      -0.74997    -1.24246    -1.52053    -0.05422     0.06985     0.03992
  external pressure =       -1.17 kB  Pullay stress =        0.00 kB
 VOLUME and BASIS-vectors are now :
 -----------------------------------------------------------------------------
  energy-cutoff  :      600.00
  volume of cell :     1231.85
      direct lattice vectors                 reciprocal lattice vectors
     7.804075206 -0.003178252 -0.000004168     0.128138170 -0.000027275 -0.000068880
     0.002329385 10.969717326 -0.010458943     0.000037099  0.091133162 -0.028194852
     0.008679994  4.450482675 14.385139638     0.000000064  0.000066260  0.069495683
  length of vectors
     7.804075853 10.969722559 15.057858872     0.128138191  0.095394991  0.069495715

VASP's OUTCAR for polymorph F2, relaxed in r2SCAN+rVV10
  FREE ENERGIE OF THE ION-ELECTRON SYSTEM (eV)
  ---------------------------------------------------
  free  energy   TOTEN  =     -1246.07804047 eV
  energy  without entropy=    -1246.07804047  energy(sigma->0) =    -1246.07804047
  in kB      -1.49383    -1.34578    -1.26033     0.00260     0.21188     0.07568
  external pressure =       -1.37 kB  Pullay stress =        0.00 kB
 VOLUME and BASIS-vectors are now :
 -----------------------------------------------------------------------------
  energy-cutoff  :      600.00
  volume of cell :     1201.48
      direct lattice vectors                 reciprocal lattice vectors
     7.715346381 -0.006600681 -0.005800902     0.129611761 -0.000030917 -0.000027805
     0.002606777 10.900586630  0.030666843     0.000057328  0.091817584 -0.028228386
     0.004115950  4.395872917 14.298326217     0.000052461 -0.000196942  0.069998789
  length of vectors
     7.715351385 10.900630080 14.958805040     0.129611768  0.096058908  0.069999085

VASP's OUTCAR for polymorph S108, relaxed in r2SCAN+D3(BJ)
  FREE ENERGIE OF THE ION-ELECTRON SYSTEM (eV)
  ---------------------------------------------------
  free  energy   TOTEN  =     -1262.77996926 eV
  energy  without entropy=    -1262.77996926  energy(sigma->0) =    -1262.77996926
 Edisp (eV)   -3.44261
  in kB      -0.96348    -0.88446    -0.97868    -0.06537    -0.01160     0.06155
  external pressure =       -0.94 kB  Pullay stress =        0.00 kB
 VOLUME and BASIS-vectors are now :
 -----------------------------------------------------------------------------
  energy-cutoff  :      600.00
  volume of cell :     1307.99
      direct lattice vectors                 reciprocal lattice vectors
     8.567713683  0.002442828 -0.003412373     0.116716306  0.003442603  0.000089437
    -0.314144934 10.650500951  0.004381712    -0.000026727  0.093891464  0.000108004
    -0.010497311 -0.016491380 14.333912023     0.000027794 -0.000027882  0.069764613
  length of vectors
     8.567714710 10.655133821 14.333925354     0.116767100  0.093891530  0.069764625

VASP's OUTCAR for polymorph S108, relaxed in r2SCAN+D4
  FREE ENERGIE OF THE ION-ELECTRON SYSTEM (eV)
  ---------------------------------------------------
  free  energy   TOTEN  =     -1261.94757927 eV
  energy  without entropy=    -1261.94757927  energy(sigma->0) =    -1261.94757927
  Edisp (eV):   -2.55555
  in kB      -1.03255    -0.97102    -1.30476    -0.05651     0.01937    -0.05809
  external pressure =       -1.10 kB  Pullay stress =        0.00 kB
 VOLUME and BASIS-vectors are now :
 -----------------------------------------------------------------------------
  energy-cutoff  :      600.00
  volume of cell :     1332.80
      direct lattice vectors                 reciprocal lattice vectors
     8.642012666 -0.004825120 -0.003463370     0.115715788  0.003523066  0.000087987
    -0.325942365 10.705434003  0.008211116     0.000052185  0.093412037  0.000074356
    -0.010605207 -0.011461456 14.406349299     0.000027789 -0.000052395  0.069413817
  length of vectors
     8.642014707 10.710397894 14.406357762     0.115769440  0.093412081  0.069413842

VASP's OUTCAR for polymorph S108, relaxed in r2SCAN+rVV10
  FREE ENERGIE OF THE ION-ELECTRON SYSTEM (eV)
  ---------------------------------------------------
  free  energy   TOTEN  =     -1245.69514716 eV
  energy  without entropy=    -1245.69514716  energy(sigma->0) =    -1245.69514716
  in kB      -1.82859    -1.72340    -1.41830     0.01033    -0.08805     0.02017
  external pressure =       -1.66 kB  Pullay stress =        0.00 kB
 VOLUME and BASIS-vectors are now :
 -----------------------------------------------------------------------------
  energy-cutoff  :      600.00
  volume of cell :     1301.74
      direct lattice vectors                 reciprocal lattice vectors
     8.552812187  0.009936546  0.001608320     0.116916414  0.003613292 -0.000019175
    -0.329005007 10.645771155  0.010104770    -0.000109117  0.093930693 -0.000056150
     0.002080529  0.008548464 14.296327919    -0.000013076 -0.000066798  0.069948074
  length of vectors
     8.552818111 10.650858645 14.296330626     0.116972236  0.093930774  0.069948107

VASP's OUTCAR for polymorph S9, relaxed in r2SCAN+D3(BJ)
  FREE ENERGIE OF THE ION-ELECTRON SYSTEM (eV)
  ---------------------------------------------------
  free  energy   TOTEN  =      -631.47423794 eV
  energy  without entropy=     -631.47423794  energy(sigma->0) =     -631.47423794
 Edisp (eV)   -1.97239
  in kB      -2.05443    -0.33146    -0.07242     0.00924    -0.12273    -0.00656
  external pressure =       -0.82 kB  Pullay stress =        0.00 kB
 VOLUME and BASIS-vectors are now :
 -----------------------------------------------------------------------------
  energy-cutoff  :      600.00
  volume of cell :      575.59
      direct lattice vectors                 reciprocal lattice vectors
     4.287241914  0.000125537  0.000782066     0.233255267 -0.000109277 -0.027800661
     0.002623101  7.498828274 -0.007467296    -0.000002266  0.133345223 -0.008982545
     2.134324960  1.206026685 17.902838722    -0.000010190  0.000055623  0.055854531
  length of vectors
     4.287241988  7.498832451 18.069905304     0.234906169  0.133647427  0.055854560

VASP's OUTCAR for polymorph S9, relaxed in r2SCAN+D4
  FREE ENERGIE OF THE ION-ELECTRON SYSTEM (eV)
  ---------------------------------------------------
  free  energy   TOTEN  =      -630.98240661 eV
  energy  without entropy=     -630.98240661  energy(sigma->0) =     -630.98240661
  Edisp (eV):   -1.45317
  in kB      -2.34573    -0.66074    -0.31824    -0.00095    -0.11204     0.07380
  external pressure =       -1.11 kB  Pullay stress =        0.00 kB
 VOLUME and BASIS-vectors are now :
 -----------------------------------------------------------------------------
  energy-cutoff  :      600.00
  volume of cell :      585.17
      direct lattice vectors                 reciprocal lattice vectors
     4.300590166 -0.000231606 -0.001671315     0.232515564 -0.000063913 -0.027425039
     0.002007657  7.533223183 -0.000534545     0.000003641  0.132744662 -0.009025927
     2.130646987  1.228008924 18.061235776     0.000021516  0.000003923  0.055364392
  length of vectors
     4.300590497  7.533223469 18.227887981     0.234127368  0.133051166  0.055364396

VASP's OUTCAR for polymorph S9, relaxed in r2SCAN+rVV10
  FREE ENERGIE OF THE ION-ELECTRON SYSTEM (eV)
  ---------------------------------------------------
  free  energy   TOTEN  =      -623.00350092 eV
  energy  without entropy=     -623.00350092  energy(sigma->0) =     -623.00350092
  in kB      -2.24339    -0.22405    -0.64825     0.03817    -0.17502    -0.01970
  external pressure =       -1.04 kB  Pullay stress =        0.00 kB
 VOLUME and BASIS-vectors are now :
 -----------------------------------------------------------------------------
  energy-cutoff  :      600.00
  volume of cell :      571.04
      direct lattice vectors                 reciprocal lattice vectors
     4.284686190 -0.001070838  0.002382677     0.233404907 -0.000110112 -0.028077353
    -0.000515528  7.473290715 -0.033593936     0.000038854  0.133766025 -0.009752585
     2.145331864  1.299241453 17.828885869    -0.000031119  0.000252062  0.056074130
  length of vectors
     4.284686987  7.473366238 18.004434134     0.235087644  0.134121079  0.056074706

VASP's OUTCAR for MgAt2, relaxed in r2SCAN+D3(BJ)
  FREE ENERGIE OF THE ION-ELECTRON SYSTEM (eV)
  ---------------------------------------------------
  free  energy   TOTEN  =      -127.11429572 eV
  energy  without entropy=     -127.11429572  energy(sigma->0) =     -127.11429572
 Edisp (eV)   -0.45028
  in kB      -0.88071    -1.10884    -0.04289     0.00000     0.00000     0.02735
  external pressure =       -0.68 kB  Pullay stress =        0.00 kB
 VOLUME and BASIS-vectors are now :
 -----------------------------------------------------------------------------
  energy-cutoff  :      600.00
  volume of cell :      112.38
      direct lattice vectors                 reciprocal lattice vectors
     3.700647035 -2.139210938 -0.004187434     0.135163983 -0.233731041  0.046374734
     3.700647035  2.139210938 -0.004187434     0.135163983  0.233731041  0.046374734
    -2.436308282 -0.000000000  7.100873764     0.000159414 -0.000000000  0.140882434
  length of vectors
     4.274462475  4.274462475  7.507196964     0.273952766  0.273952766  0.140882525

VASP's OUTCAR for MgAt2, relaxed in r2SCAN+D4
  FREE ENERGIE OF THE ION-ELECTRON SYSTEM (eV)
  ---------------------------------------------------
  free  energy   TOTEN  =      -126.97581717 eV
  energy  without entropy=     -126.97581717  energy(sigma->0) =     -126.97581717
  Edisp (eV):   -0.30541
  in kB      -0.99956    -1.27854     0.09455     0.00000     0.00000     0.06891
  external pressure =       -0.73 kB  Pullay stress =        0.00 kB
 VOLUME and BASIS-vectors are now :
 -----------------------------------------------------------------------------
  energy-cutoff  :      600.00
  volume of cell :      114.18
      direct lattice vectors                 reciprocal lattice vectors
     3.714393722 -2.145170548 -0.021205938     0.134877261 -0.233081701  0.046555385
     3.714393722  2.145170548 -0.021205938     0.134877261  0.233081701  0.046555385
    -2.477975871  0.000000000  7.179031968     0.000796820  0.000000000  0.139569583
  length of vectors
     4.289397055  4.289397055  7.594660257     0.273288051  0.273288051  0.139571858

VASP's OUTCAR for MgAt2, relaxed in r2SCAN+rVV10
  FREE ENERGIE OF THE ION-ELECTRON SYSTEM (eV)
  ---------------------------------------------------
  free  energy   TOTEN  =      -125.35431356 eV
  energy  without entropy=     -125.35431356  energy(sigma->0) =     -125.35431356
  in kB      -0.99757    -1.40807    -0.63414     0.00000     0.00000    -0.10829
  external pressure =       -1.01 kB  Pullay stress =        0.00 kB
 VOLUME and BASIS-vectors are now :
 -----------------------------------------------------------------------------
  energy-cutoff  :      600.00
  volume of cell :      112.48
      direct lattice vectors                 reciprocal lattice vectors
     3.700458627 -2.140863156  0.006086185     0.135042007 -0.233550659  0.046439777
     3.700458627  2.140863156  0.006086185     0.135042007  0.233550659  0.046439777
    -2.439826674 -0.000000000  7.094760319    -0.000231689  0.000000000  0.140869412
  length of vectors
     4.275128787  4.275128787  7.502558109     0.273749715  0.273749715  0.140869603

VASP's OUTCAR for MgAl2At8, relaxed in r2SCAN+D3(BJ)
  FREE ENERGIE OF THE ION-ELECTRON SYSTEM (eV)
  ---------------------------------------------------
  free  energy   TOTEN  =     -1009.50695654 eV
  energy  without entropy=    -1009.50695654  energy(sigma->0) =    -1009.50695654
 Edisp (eV)   -2.98536
  in kB      -1.33078    -0.74891    -0.96255    -0.03963    -0.01482     0.11893
  external pressure =       -1.01 kB  Pullay stress =        0.00 kB
 VOLUME and BASIS-vectors are now :
 -----------------------------------------------------------------------------
  energy-cutoff  :      600.00
  volume of cell :      943.10
      direct lattice vectors                 reciprocal lattice vectors
     8.917275275  0.011360219 -0.000735491     0.112199965 -0.048970696 -0.052139307
     4.456012736 10.223707374 -0.013379408    -0.000124044  0.097876194  0.007834749
     4.450985289 -0.822940968 10.351123069     0.000007812  0.000123031  0.096614297
  length of vectors
     8.917282541 11.152597051 11.297532946     0.133061897  0.098189348  0.096614375

VASP's OUTCAR for MgAl2At8, relaxed in r2SCAN+D4
  FREE ENERGIE OF THE ION-ELECTRON SYSTEM (eV)
  ---------------------------------------------------
  free  energy   TOTEN  =     -1008.82113076 eV
  energy  without entropy=    -1008.82113076  energy(sigma->0) =    -1008.82113076
  Edisp (eV):   -2.26730
  in kB      -0.95752    -0.66334    -0.57790    -0.01016    -0.29091     0.02040
  external pressure =       -0.73 kB  Pullay stress =        0.00 kB
 VOLUME and BASIS-vectors are now :
 -----------------------------------------------------------------------------
  energy-cutoff  :      600.00
  volume of cell :      954.70
      direct lattice vectors                 reciprocal lattice vectors
     8.960092709  0.015307017  0.000878233     0.111694631 -0.048898171 -0.052112212
     4.481874299 10.273168328 -0.033348019    -0.000167247  0.097439918  0.008009560
     4.473878241 -0.845778410 10.382694976    -0.000009985  0.000317102  0.096344241
  length of vectors
     8.960105827 11.208313736 11.337163781     0.132598659  0.097768700  0.096344764

VASP's OUTCAR for MgAl2At8, relaxed in r2SCAN+rVV10
  FREE ENERGIE OF THE ION-ELECTRON SYSTEM (eV)
  ---------------------------------------------------
  free  energy   TOTEN  =      -996.06198100 eV
  energy  without entropy=     -996.06198100  energy(sigma->0) =     -996.06198100
  in kB      -1.28144    -0.15510    -0.32457    -0.07021    -0.15969    -0.05220
  external pressure =       -0.59 kB  Pullay stress =        0.00 kB
 VOLUME and BASIS-vectors are now :
 -----------------------------------------------------------------------------
  energy-cutoff  :      600.00
  volume of cell :      931.62
      direct lattice vectors                 reciprocal lattice vectors
     8.877058967  0.010253222  0.001831011     0.112715946 -0.049223804 -0.044453962
     4.442357533 10.189482094 -0.018907965    -0.000111757  0.098174412 -0.007935651
     4.429710189  0.837935412 10.303977148    -0.000020235  0.000188899  0.097043242
  length of vectors
     8.877065077 11.115774526 11.247062425     0.130782346  0.098494682  0.097043428

